# Searches of neighbouring compositions: TaVCu18As3PO24

DFT here is VASP in r²SCAN+rVV10. “The potential” is a learned interatomic potential.

TaVCu12AsPO16, as DFT relaxed it:
P1; a 5.250, b 8.225, c 8.825, α 99.5, β 98.9, γ 98.8
Ta 0.024 0.356 0.748
V 0.526 0.850 0.756
Cu 0.031 0.244 0.412
Cu 0.996 0.697 0.903
Cu 0.465 0.426 0.579
Cu 0.517 0.975 0.083
Cu 0.500 0.075 0.502
Cu 0.472 0.583 0.009
Cu 0.547 0.751 0.428
Cu 0.485 0.193 0.908
Cu 0.979 0.928 0.602
Cu 0.010 0.473 0.085
Cu 0.011 0.578 0.495
Cu 0.999 0.079 0.000
As 0.986 0.819 0.256
P 0.481 0.320 0.245
O 0.900 0.548 0.704
O 0.389 0.386 0.773
O 0.091 0.636 0.277
O 0.655 0.797 0.242
O 0.607 0.457 0.391
O 0.859 0.185 0.575
O 0.069 0.880 0.091
O 0.438 0.778 0.922
O 0.389 0.024 0.725
O 0.868 0.896 0.788
O 0.602 0.162 0.254
O 0.180 0.282 0.234
O 0.132 0.969 0.417
O 0.392 0.689 0.592
O 0.537 0.384 0.094
O 0.919 0.278 0.923
Ta has 4 O at 1.87–1.90 Å; V has 4 O at 1.74–1.77 Å; Cu has 2 to 4 O at 1.87–2.28 Å; As has 4 O at 1.70–1.71 Å; P has 4 O at 1.54–1.56 Å.

The relaxation of TaVCu12AsPO16 on the coarser k-mesh, printed by the script:
step   energy/eV  volume/Å³  force/(eV/Å)  pressure/GPa  cycles
   1  -348.02524     393.87        0.7036        -1.185      19
   2  -348.13681    387.451        0.6998         -0.62      16
   3  -348.27039    381.114        0.5978        -0.019      16
   4  -348.37959    375.793        0.3803        -0.299      16
   5  -348.41615    368.607        0.2184         0.028      16
   6  -348.41171    367.287         0.137         0.413      17
   7  -348.41996    368.588        0.1088         0.019      16
   8   -348.4255     370.57        0.1167        -0.336      15
   9  -348.43075    368.422        0.1205         0.069      16
  10  -348.43086    368.467        0.0932        -0.036      16
  11  -348.43451    368.911        0.0407        -0.209      16
  12  -348.43512    368.911        0.0413        -0.158      25
  13  -348.42381    362.546        0.0628         0.982      16
  14  -348.43932    367.066        0.0473         0.052      17
  15  -348.44185    365.952        0.0524         0.091      16
  16  -348.44412    364.317        0.1001         0.164      17
  17  -348.44561    365.147        0.0853         0.218      17
  18  -348.44537    367.071        0.0375        -0.422      18
  19  -348.44722    365.433        0.1336        -0.263      16
  20  -348.44771    364.518        0.0597         0.176      16
  21  -348.45056    364.914        0.0354        -0.161      17

VASP's OSZICAR for TaVCu12AsPO16, on the final 5×3×3 k-mesh:
       N       E                     dE             d eps       ncg     rms          rms(c)
DAV:   1    -0.349748243460E+03   -0.34975E+03   -0.71504E+00 12056   0.357E+01    0.402E+01
DAV:   2    -0.358420035822E+03   -0.86718E+01   -0.11574E+02 12536   0.112E+02    0.408E+01
DAV:   3    -0.349552468667E+03    0.88676E+01   -0.11183E+01 11336   0.553E+01    0.211E+01
DAV:   4    -0.352969423558E+03   -0.34170E+01   -0.12601E+01 12048   0.625E+01    0.394E+01
DAV:   5    -0.349489118272E+03    0.34803E+01   -0.19755E+01 12544   0.555E+01    0.973E+00
DAV:   6    -0.349528437785E+03   -0.39320E-01   -0.28413E+00 11408   0.206E+01    0.704E+00
DAV:   7    -0.349281007459E+03    0.24743E+00   -0.73615E-01  9800   0.957E+00    0.591E+00
DAV:   8    -0.349222277036E+03    0.58730E-01   -0.27649E-01 14624   0.311E+00    0.581E+00
DAV:   9    -0.349161178029E+03    0.61099E-01   -0.24817E-02 14656   0.133E+00    0.543E+00
DAV:  10    -0.348779086137E+03    0.38209E+00   -0.14807E-01 13160   0.749E+00    0.425E+00
DAV:  11    -0.348557710779E+03    0.22138E+00   -0.26704E-01 15008   0.666E+00    0.309E+00
DAV:  12    -0.348531109674E+03    0.26601E-01   -0.10539E-01 14276   0.196E+00    0.281E+00
DAV:  13    -0.348537072252E+03   -0.59626E-02   -0.15203E-02 11744   0.840E-01    0.294E+00
DAV:  14    -0.348524938172E+03    0.12134E-01   -0.41330E-03 11542   0.669E-01    0.253E+00
DAV:  15    -0.348514570804E+03    0.10367E-01   -0.32410E-02 12112   0.185E+00    0.200E+00
DAV:  16    -0.348492540374E+03    0.22030E-01   -0.12781E-02 14514   0.137E+00    0.176E+00
DAV:  17    -0.348486599727E+03    0.59406E-02   -0.57710E-03 13440   0.502E-01    0.160E+00
DAV:  18    -0.348486991426E+03   -0.39170E-03   -0.14796E-03 10790   0.293E-01    0.166E+00
DAV:  19    -0.348486943457E+03    0.47969E-04   -0.15992E-04 10442   0.635E-02    0.165E+00
DAV:  20    -0.348486864912E+03    0.78545E-04   -0.35496E-05  7978   0.934E-02    0.167E+00
DAV:  21    -0.348477373778E+03    0.94911E-02   -0.22071E-03 12056   0.762E-01    0.137E+00
DAV:  22    -0.348448147105E+03    0.29227E-01   -0.35003E-02 12448   0.405E+00    0.757E-01
DAV:  23    -0.348450980553E+03   -0.28334E-02   -0.34448E-02 13104   0.601E-01    0.690E-01
DAV:  24    -0.348451325989E+03   -0.34544E-03   -0.20765E-03 13448   0.231E-01    0.739E-01
DAV:  25    -0.348451332439E+03   -0.64499E-05   -0.29614E-04  9064   0.121E-01    0.731E-01
DAV:  26    -0.348451361257E+03   -0.28819E-04   -0.76071E-05  8896   0.572E-02    0.739E-01
DAV:  27    -0.348451375954E+03   -0.14697E-04   -0.46938E-05  7208   0.114E-01    0.731E-01
DAV:  28    -0.348451437523E+03   -0.61569E-04   -0.21873E-03  8712   0.591E-01    0.741E-01
DAV:  29    -0.348452412507E+03   -0.97498E-03   -0.40880E-03 10256   0.505E-01    0.900E-01
DAV:  30    -0.348453112192E+03   -0.69968E-03   -0.21366E-03 14712   0.222E-01    0.944E-01
DAV:  31    -0.348452000916E+03    0.11113E-02   -0.72580E-04  9248   0.361E-01    0.780E-01
DAV:  32    -0.348451600452E+03    0.40046E-03   -0.86994E-04 12440   0.229E-01    0.601E-01
DAV:  33    -0.348451355108E+03    0.24534E-03   -0.43990E-04 11184   0.175E-01    0.519E-01
DAV:  34    -0.348451393672E+03   -0.38564E-04   -0.95496E-05  9344   0.639E-02    0.525E-01
DAV:  35    -0.348451414107E+03   -0.20435E-04   -0.78451E-06  5072   0.290E-02    0.530E-01
DAV:  36    -0.348450930416E+03    0.48369E-03   -0.36157E-04  8136   0.241E-01    0.399E-01
DAV:  37    -0.348450648232E+03    0.28218E-03   -0.10200E-03 10050   0.226E-01    0.275E-01
DAV:  38    -0.348450660718E+03   -0.12486E-04   -0.31775E-04 11300   0.768E-02    0.286E-01
DAV:  39    -0.348450664493E+03   -0.37751E-05   -0.16686E-05  5926   0.341E-02
   1 F= -.34845066E+03 E0= -.34845066E+03  d E =-.728796E-17

TaVCu8AsPO14, as DFT relaxed it:
P1; a 5.270, b 7.423, c 8.117, α 96.6, β 97.3, γ 93.1
Ta 0.730 0.012 0.829
V 0.276 0.004 0.040
Cu 0.607 0.690 0.553
Cu 0.107 0.712 0.724
Cu 0.254 0.040 0.543
Cu 0.368 0.347 0.829
Cu 0.622 0.634 0.030
Cu 0.697 0.931 0.322
Cu 0.415 0.310 0.312
Cu 0.896 0.255 0.244
As 0.085 0.657 0.240
P 0.909 0.343 0.612
O 0.563 0.938 0.607
O 0.992 0.812 0.388
O 0.701 0.446 0.524
O 0.541 0.839 0.933
O 0.483 0.169 0.952
O 0.158 0.468 0.677
O 0.070 0.947 0.796
O 0.841 0.493 0.160
O 0.979 0.094 0.062
O 0.160 0.754 0.071
O 0.818 0.267 0.764
O 0.340 0.560 0.330
O 0.426 0.060 0.250
O 0.978 0.190 0.482
Ta has 6 O at 1.91–2.16 Å; V has 6 O at 1.76–2.12 Å; Cu has 2 or 3 O at 1.81–2.24 Å; As has 4 O at 1.68–1.72 Å; P has 4 O at 1.52–1.56 Å.

The relaxation of TaVCu8AsPO14 on the coarser k-mesh, printed by the script:
step   energy/eV  volume/Å³  force/(eV/Å)  pressure/GPa  cycles
   1  -291.59897    321.536        0.6947         -0.58      23
   2  -291.62695    315.143        0.8247         0.469      17
   3  -291.64399    308.461        0.6567         0.574      16
   4  -291.73582     312.26        0.2283         0.197      16
   5  -291.73819    312.948        0.1303        -0.212      16
   6  -291.74407    311.905         0.074        -0.017      17
   7   -291.7448    311.831        0.1025         0.082      18
   8  -291.74808    312.087        0.0379         0.018      17

VASP's OSZICAR for TaVCu8AsPO14, on the final 5×3×3 k-mesh:
       N       E                     dE             d eps       ncg     rms          rms(c)
DAV:   1    -0.292056893343E+03   -0.29206E+03   -0.65518E+00  8332   0.218E+01    0.326E+01
DAV:   2    -0.294141096152E+03   -0.20842E+01   -0.13495E+01  9632   0.337E+01    0.378E+01
DAV:   3    -0.293114923548E+03    0.10262E+01   -0.86053E+01 10544   0.629E+01    0.238E+01
DAV:   4    -0.295080843322E+03   -0.19659E+01   -0.54433E+00  9992   0.368E+01    0.181E+01
DAV:   5    -0.294861202319E+03    0.21964E+00   -0.31982E+00 10180   0.210E+01    0.109E+01
DAV:   6    -0.293624039637E+03    0.12372E+01   -0.57733E-01  9304   0.147E+01    0.856E+00
DAV:   7    -0.293204452255E+03    0.41959E+00   -0.41959E-01 10884   0.694E+00    0.765E+00
DAV:   8    -0.292860538747E+03    0.34391E+00   -0.11643E-01 12088   0.439E+00    0.674E+00
DAV:   9    -0.292503313882E+03    0.35722E+00   -0.89392E-02 12208   0.490E+00    0.570E+00
DAV:  10    -0.292555994085E+03   -0.52680E-01   -0.32524E-02  8320   0.151E+00    0.582E+00
DAV:  11    -0.292745675340E+03   -0.18968E+00   -0.16182E-02 12240   0.248E+00    0.632E+00
DAV:  12    -0.291748856688E+03    0.99682E+00   -0.21975E+00 11016   0.285E+01    0.321E+00
DAV:  13    -0.291754002156E+03   -0.51455E-02   -0.88674E-01 10248   0.509E+00    0.154E+00
DAV:  14    -0.291753198400E+03    0.80376E-03   -0.14954E-01 11288   0.349E+00    0.130E+00
DAV:  15    -0.291758514104E+03   -0.53157E-02   -0.31515E-02 10224   0.116E+00    0.151E+00
DAV:  16    -0.291750070630E+03    0.84435E-02   -0.32427E-02 10104   0.259E+00    0.128E+00
DAV:  17    -0.291751124567E+03   -0.10539E-02   -0.53248E-03  8776   0.828E-01    0.125E+00
DAV:  18    -0.291751832572E+03   -0.70801E-03   -0.13916E-02 11936   0.115E+00    0.113E+00
DAV:  19    -0.291752155966E+03   -0.32339E-03   -0.19834E-03 10712   0.258E-01    0.988E-01
DAV:  20    -0.291751787284E+03    0.36868E-03   -0.22056E-04  8208   0.141E-01    0.953E-01
DAV:  21    -0.291750673087E+03    0.11142E-02   -0.10673E-02 11688   0.113E+00    0.599E-01
DAV:  22    -0.291750363263E+03    0.30982E-03   -0.26338E-03 10160   0.595E-01    0.410E-01
DAV:  23    -0.291750440338E+03   -0.77075E-04   -0.16669E-03 11480   0.443E-01    0.286E-01
DAV:  24    -0.291750481744E+03   -0.41406E-04   -0.36081E-04 10712   0.111E-01    0.194E-01
DAV:  25    -0.291750337985E+03    0.14376E-03   -0.13313E-04  6448   0.143E-01    0.153E-01
DAV:  26    -0.291750295446E+03    0.42539E-04   -0.10404E-04  6664   0.119E-01    0.776E-02
DAV:  27    -0.291750241229E+03    0.54217E-04   -0.33865E-04  8568   0.187E-01    0.256E-02
DAV:  28    -0.291750268597E+03   -0.27368E-04   -0.14131E-04 10216   0.775E-02    0.435E-02
DAV:  29    -0.291750255163E+03    0.13434E-04   -0.19523E-05  4632   0.546E-02    0.286E-02
DAV:  30    -0.291750246143E+03    0.90199E-05   -0.24616E-05  4232   0.534E-02    0.114E-02
DAV:  31    -0.291750249775E+03   -0.36322E-05   -0.33272E-05  5704   0.512E-02
   1 F= -.29175025E+03 E0= -.29175025E+03  d E =-.169347E-21

Cu3As2O8, as DFT relaxed it:
P-1; a 5.010, b 5.409, c 6.319, α 70.2, β 85.7, γ 68.5
Cu 1a 0.000 0.000 0.000
Cu 2i 0.263 0.199 0.332
As 2i 0.362 0.353 0.780
O 2i 0.627 0.875 0.359
O 2i 0.786 0.785 0.974
O 2i 0.313 0.647 0.165
O 2i 0.145 0.678 0.633
Cu has 4 O at 1.90–1.98 Å; As has 4 O at 1.66–1.72 Å.

The relaxation of Cu3As2O8 on the coarser k-mesh, printed by the script:
step   energy/eV  volume/Å³  force/(eV/Å)  pressure/GPa  cycles
   1  -120.66563     153.97         0.484         -1.31      29
   2  -120.68411    150.903        0.4781        -0.196      14
   3  -120.72059    150.219        0.1191        -0.325      13
   4  -120.72452    149.474        0.0392         0.602      12
   5  -120.72487    150.349        0.0314        -0.126      17
   6  -120.72565    150.075        0.0105        -0.152      13
   7  -120.72566    149.596        0.0108        -0.042      11

VASP's OSZICAR for Cu3As2O8, on the final 5×5×4 k-mesh:
       N       E                     dE             d eps       ncg     rms          rms(c)
DAV:   1     0.186709265501E+04    0.18671E+04   -0.52477E+04 22710   0.611E+03
DAV:   2     0.272951094535E+03   -0.15941E+04   -0.14556E+04 16602   0.145E+03
DAV:   3    -0.114793943914E+03   -0.38775E+03   -0.36097E+03 20276   0.390E+02
DAV:   4    -0.162011174683E+03   -0.47217E+02   -0.44715E+02 20134   0.147E+02
DAV:   5    -0.165416713003E+03   -0.34055E+01   -0.33209E+01 22872   0.459E+01
DAV:   6    -0.165518633435E+03   -0.10192E+00   -0.10116E+00 21224   0.818E+00    0.331E+01
DAV:   7    -0.122632641181E+03    0.42886E+02   -0.51989E+01 23648   0.706E+01    0.393E+01
DAV:   8    -0.121452314471E+03    0.11803E+01   -0.13922E+01 21816   0.423E+01    0.295E+01
DAV:   9    -0.120712438127E+03    0.73988E+00   -0.34052E+00 18176   0.339E+01    0.240E+01
DAV:  10    -0.120020176300E+03    0.69226E+00   -0.60949E+00 24632   0.309E+01    0.932E+00
DAV:  11    -0.120490021703E+03   -0.46985E+00   -0.23765E+00 21472   0.110E+01    0.765E+00
DAV:  12    -0.120539508999E+03   -0.49487E-01   -0.14158E-01 20360   0.303E+00    0.742E+00
DAV:  13    -0.120659339495E+03   -0.11983E+00   -0.25126E-01 19440   0.807E+00    0.549E+00
DAV:  14    -0.120679579999E+03   -0.20241E-01   -0.32220E-01 21800   0.879E+00    0.385E+00
DAV:  15    -0.120720002411E+03   -0.40422E-01   -0.18894E-01 17824   0.596E+00    0.155E+00
DAV:  16    -0.120724499603E+03   -0.44972E-02   -0.51292E-02 18992   0.260E+00    0.207E+00
DAV:  17    -0.120724610400E+03   -0.11080E-03   -0.23910E-02 17632   0.284E+00    0.823E-01
DAV:  18    -0.120725497079E+03   -0.88668E-03   -0.79878E-03 22184   0.654E-01    0.601E-01
DAV:  19    -0.120726107522E+03   -0.61044E-03   -0.10252E-03 25360   0.385E-01    0.268E-01
DAV:  20    -0.120726179765E+03   -0.72243E-04   -0.43765E-04 19872   0.321E-01    0.100E-01
DAV:  21    -0.120726153459E+03    0.26306E-04   -0.12165E-04 19816   0.164E-01    0.781E-02
DAV:  22    -0.120726132530E+03    0.20929E-04   -0.76679E-05 23592   0.109E-01    0.579E-02
DAV:  23    -0.120726121486E+03    0.11044E-04   -0.27507E-05 16896   0.684E-02    0.436E-02
DAV:  24    -0.120726120655E+03    0.83050E-06   -0.17574E-05 16352   0.483E-02
   1 F= -.12072612E+03 E0= -.12072612E+03  d E =-.390586E-11  mag=     1.0005

Cu3P2O8, as DFT relaxed it:
P-1; a 4.825, b 5.279, c 6.151, α 72.1, β 86.7, γ 68.8
Cu 2i 0.725 0.779 0.681
Cu 1a 0.000 0.000 0.000
P 2i 0.641 0.648 0.222
O 2i 0.627 0.854 0.362
O 2i 0.772 0.773 0.993
O 2i 0.670 0.346 0.829
O 2i 0.844 0.347 0.346
Cu has 4 or 5 O at 1.91–2.29 Å; P has 4 O at 1.51–1.57 Å.

The relaxation of Cu3P2O8 on the coarser k-mesh, printed by the script:
step   energy/eV  volume/Å³  force/(eV/Å)  pressure/GPa  cycles
   1  -117.62044    141.576        0.4059        -1.812      23
   2  -117.63453    138.754        0.4031        -0.376      14
   3  -117.66219     138.89        0.1759        -0.101      14
   4  -117.66663    138.806        0.0321         0.061      13
   5  -117.66686     138.74         0.012        -0.055      13

VASP's OSZICAR for Cu3P2O8, on the final 5×5×4 k-mesh:
       N       E                     dE             d eps       ncg     rms          rms(c)
DAV:   1     0.120525028202E+04    0.12053E+04   -0.51460E+04 13832   0.175E+03
DAV:   2     0.870352467371E+00   -0.12044E+04   -0.11025E+04 16392   0.785E+02
DAV:   3    -0.154513319099E+03   -0.15538E+03   -0.15143E+03 20976   0.262E+02
DAV:   4    -0.160117545583E+03   -0.56042E+01   -0.55072E+01 20272   0.573E+01
DAV:   5    -0.160304607483E+03   -0.18706E+00   -0.18583E+00 20736   0.106E+01
DAV:   6    -0.160312846255E+03   -0.82388E-02   -0.82218E-02 20720   0.214E+00    0.287E+01
DAV:   7    -0.121426372819E+03    0.38886E+02   -0.90161E+01 21224   0.695E+01    0.384E+01
DAV:   8    -0.117890664808E+03    0.35357E+01   -0.86929E+00 17736   0.443E+01    0.265E+01
DAV:   9    -0.117455973071E+03    0.43469E+00   -0.45743E+00 20384   0.166E+01    0.196E+01
DAV:  10    -0.117586417957E+03   -0.13044E+00   -0.37914E+00 19984   0.188E+01    0.103E+01
DAV:  11    -0.117623353725E+03   -0.36936E-01   -0.12844E+00 25104   0.128E+01    0.614E+00
DAV:  12    -0.117641477681E+03   -0.18124E-01   -0.36150E-01 16968   0.108E+01    0.415E+00
DAV:  13    -0.117667808214E+03   -0.26331E-01   -0.15344E-01 20968   0.486E+00    0.232E+00
DAV:  14    -0.117667349511E+03    0.45870E-03   -0.55182E-02 15392   0.448E+00    0.155E+00
DAV:  15    -0.117667336050E+03    0.13461E-04   -0.11399E-02 21200   0.132E+00    0.853E-01
DAV:  16    -0.117666116381E+03    0.12197E-02   -0.51569E-03 20104   0.163E+00    0.382E-01
DAV:  17    -0.117666965151E+03   -0.84877E-03   -0.64368E-03 22616   0.136E+00    0.314E-01
DAV:  18    -0.117666910413E+03    0.54738E-04   -0.17812E-03 17280   0.800E-01    0.195E-01
DAV:  19    -0.117666939494E+03   -0.29081E-04   -0.43483E-04 23368   0.389E-01    0.594E-02
DAV:  20    -0.117666956483E+03   -0.16989E-04   -0.23600E-04 21240   0.240E-01    0.395E-02
DAV:  21    -0.117666953055E+03    0.34274E-05   -0.69015E-05 16160   0.170E-01    0.135E-02
DAV:  22    -0.117666956020E+03   -0.29641E-05   -0.18625E-05 12392   0.448E-02
   1 F= -.11766696E+03 E0= -.11766696E+03  d E =-.101492E-10  mag=     1.0001

Ta9AsO25, as DFT relaxed it:
I-4; a 15.657, b 15.657, c 3.828, α 90.0, β 90.0, γ 90.0
Ta 8g 0.720 0.604 0.496
Ta 2a 0.000 0.000 0.000
Ta 8g 0.825 0.382 0.499
As 2d 0.000 0.500 0.750
O 8g 0.948 0.426 0.513
O 8g 0.616 0.551 0.499
O 2b 0.000 0.000 0.500
O 8g 0.176 0.218 0.989
O 8g 0.781 0.490 0.495
O 8g 0.853 0.658 0.495
O 8g 0.753 0.613 0.995
Ta has 6 O at 1.82–2.25 Å; As has 4 O at 1.69 Å.

The relaxation of Ta9AsO25 on the coarser k-mesh, printed by the script:
step   energy/eV  volume/Å³  force/(eV/Å)  pressure/GPa  cycles
   1  -718.39594     471.32        0.1538        -0.612      11
   2  -718.39663    468.894        0.0749        -0.304      12
   3  -718.40865    468.459        0.0356         0.313      14
   4  -718.41053    469.194        0.0055        -0.008      14

VASP's OSZICAR for Ta9AsO25, on the final 6×2×2 k-mesh:
       N       E                     dE             d eps       ncg     rms          rms(c)
DAV:   1    -0.718966116316E+03   -0.71897E+03   -0.11556E+01  5544   0.150E+01    0.122E+02
DAV:   2    -0.718442204478E+03    0.52391E+00   -0.17006E+00  6768   0.761E+00    0.705E+01
DAV:   3    -0.718461062706E+03   -0.18858E-01   -0.22327E-01  7400   0.340E+00    0.991E+00
DAV:   4    -0.718451109191E+03    0.99535E-02   -0.46087E-02  6936   0.162E+00    0.121E+00
DAV:   5    -0.718451340787E+03   -0.23160E-03   -0.14623E-02  6960   0.518E-01    0.763E-01
DAV:   6    -0.718451765228E+03   -0.42444E-03   -0.49921E-03  7376   0.501E-01    0.245E-01
DAV:   7    -0.718451209759E+03    0.55547E-03   -0.13588E-03  7056   0.281E-01    0.201E-01
DAV:   8    -0.718451185089E+03    0.24670E-04   -0.43372E-04  5968   0.829E-02    0.240E-02
DAV:   9    -0.718451183454E+03    0.16351E-05   -0.19511E-05  3544   0.209E-02
   1 F= -.71845118E+03 E0= -.71845118E+03  d E =-.282896E-28

The lowest states of the two searches for TaVCu12AsPO16, in the potential:
group  atoms  Å³/atom  meV/atom
P1        32    12.31       0.0
P1        64    12.30       0.6
P1        64    12.32       1.2
P1        32    12.27       1.2
P1        32    12.28       1.2
P1        64    12.34       1.6
P1        64    12.30       1.6
P1        64    12.34       1.8
P1        32    12.34       2.0
P1        64    12.28       2.0
P1        64    12.60       2.2
P1        64    12.30       2.2

The lowest of them:
P1; a 5.569, b 8.505, c 8.782, α 101.1, β 97.4, γ 101.5
Ta 0.000 0.359 0.730
V 0.563 0.855 0.774
Cu 0.983 0.226 0.378
Cu 0.019 0.706 0.903
Cu 0.435 0.418 0.568
Cu 0.524 0.970 0.094
Cu 0.498 0.069 0.490
Cu 0.477 0.584 0.015
Cu 0.576 0.748 0.434
Cu 0.482 0.203 0.900
Cu 0.023 0.941 0.623
Cu 0.989 0.472 0.101
Cu 0.008 0.596 0.502
Cu 0.013 0.088 0.000
As 0.003 0.813 0.269
P 0.443 0.313 0.228
O 0.931 0.559 0.699
O 0.339 0.370 0.752
O 0.067 0.631 0.297
O 0.695 0.803 0.256
O 0.529 0.450 0.376
O 0.833 0.191 0.556
O 0.104 0.854 0.107
O 0.475 0.776 0.934
O 0.421 0.009 0.743
O 0.892 0.923 0.809
O 0.579 0.175 0.238
O 0.155 0.245 0.203
O 0.152 0.961 0.431
O 0.456 0.698 0.611
O 0.498 0.384 0.082
O 0.892 0.312 0.911
Ta has 4 O at 1.85–1.88 Å; V has 4 O at 1.71–1.77 Å; Cu has 2 or 3 O at 1.86–2.24 Å; As has 4 O at 1.67–1.71 Å; P has 4 O at 1.52–1.56 Å.

The lowest states of the two searches for TaVCu10AsPO15, in the potential:
group  atoms  Å³/atom  meV/atom
P1        58    14.00       0.0
P1        29    13.91       0.7
P1        29    13.58       1.0
P1        29    14.07       1.0
P1        29    13.77       1.4
P1        58    14.05       4.5
P1        58    13.51       5.0
P1        58    13.23       6.4
P1        58    13.87       6.6
P1        58    12.82       7.2
P1        58    13.44       7.4
P1        58    12.94       7.5

The lowest of them:
P1; a 6.499, b 11.258, c 11.425, α 86.3, β 84.7, γ 77.6
Ta 0.576 0.280 0.774
Ta 0.566 0.784 0.271
V 0.256 0.567 0.822
V 0.265 0.070 0.324
Cu 0.693 0.494 0.252
Cu 0.838 0.067 0.935
Cu 0.075 0.809 0.925
Cu 0.420 0.144 0.051
Cu 0.205 0.593 0.361
Cu 0.255 0.443 0.563
Cu 0.897 0.259 0.063
Cu 0.593 0.886 0.997
Cu 0.574 0.642 0.021
Cu 0.417 0.398 0.042
Cu 0.683 0.993 0.751
Cu 0.821 0.574 0.446
Cu 0.070 0.311 0.427
Cu 0.406 0.652 0.551
Cu 0.220 0.090 0.857
Cu 0.105 0.972 0.097
Cu 0.892 0.767 0.567
Cu 0.636 0.378 0.494
Cu 0.578 0.143 0.521
Cu 0.414 0.898 0.544
As 0.579 0.758 0.766
As 0.586 0.259 0.263
P 0.051 0.346 0.826
P 0.042 0.848 0.327
O 0.252 0.247 0.789
O 0.863 0.308 0.776
O 0.726 0.341 0.335
O 0.255 0.644 0.693
O 0.021 0.356 0.957
O 0.087 0.643 0.923
O 0.489 0.658 0.867
O 0.434 0.425 0.878
O 0.638 0.646 0.175
O 0.586 0.178 0.918
O 0.747 0.171 0.167
O 0.395 0.364 0.205
O 0.080 0.466 0.765
O 0.498 0.393 0.646
O 0.081 0.473 0.441
O 0.243 0.749 0.291
O 0.855 0.811 0.277
O 0.704 0.845 0.843
O 0.257 0.146 0.192
O 0.012 0.864 0.458
O 0.093 0.145 0.424
O 0.493 0.161 0.366
O 0.429 0.929 0.380
O 0.643 0.145 0.674
O 0.576 0.685 0.420
O 0.753 0.675 0.672
O 0.387 0.861 0.705
O 0.074 0.969 0.265
O 0.489 0.900 0.151
O 0.105 0.967 0.936
Ta has 6 O at 1.85–2.21 Å; V has 5 O at 1.66–2.12 Å, not counting any longer bonds; Cu has 2 O at 1.82–1.94 Å; As has 4 O at 1.66–1.73 Å; P has 4 O at 1.50–1.57 Å; Cu–Cu contacts of 2.49 Å.

The lowest states of the two searches for TaVCu9As2PO17, in the potential:
group  atoms  Å³/atom  meV/atom
P1        62    12.56       0.0
P1        62    12.82       2.0
P1        62    12.81       4.1
P1        62    12.83       5.2
P1        62    12.54       5.5
P1        62    12.52       5.5
P1        62    12.49      14.0
P1        62    13.04      21.2
P1        62    12.90      22.8
P1        62    12.90      23.2
P1        62    13.11      24.7
P1        62    12.78      25.2

The lowest of them:
P1; a 5.168, b 5.321, c 32.333, α 85.6, β 86.7, γ 61.5
Ta 0.802 0.142 0.764
Ta 0.114 0.736 0.252
V 0.134 0.496 0.757
V 0.801 0.370 0.256
Cu 0.654 0.253 0.993
Cu 0.832 0.967 0.452
Cu 0.530 0.818 0.925
Cu 0.166 0.570 0.568
Cu 0.378 0.909 0.825
Cu 0.919 0.441 0.848
Cu 0.419 0.640 0.434
Cu 0.462 0.511 0.666
Cu 0.848 0.839 0.666
Cu 0.133 0.223 0.668
Cu 0.920 0.551 0.163
Cu 0.628 0.393 0.088
Cu 0.393 0.603 0.167
Cu 0.917 0.899 0.363
Cu 0.470 0.505 0.345
Cu 0.458 0.055 0.315
Cu 0.461 0.832 0.723
Cu 0.464 0.071 0.196
As 0.095 0.308 0.396
As 0.308 0.085 0.105
As 0.485 0.900 0.595
As 0.344 0.440 0.904
P 0.359 0.890 0.017
P 0.628 0.657 0.516
O 0.397 0.070 0.052
O 0.039 0.982 0.013
O 0.505 0.977 0.980
O 0.922 0.487 0.536
O 0.432 0.519 0.522
O 0.633 0.763 0.471
O 0.454 0.172 0.791
O 0.094 0.805 0.791
O 0.843 0.427 0.792
O 0.846 0.843 0.723
O 0.088 0.215 0.724
O 0.481 0.445 0.723
O 0.099 0.067 0.222
O 0.467 0.437 0.220
O 0.838 0.683 0.217
O 0.795 0.034 0.284
O 0.044 0.422 0.284
O 0.442 0.643 0.289
O 0.824 0.829 0.608
O 0.464 0.950 0.542
O 0.221 0.210 0.611
O 0.002 0.484 0.903
O 0.418 0.531 0.951
O 0.404 0.694 0.877
O 0.392 0.365 0.399
O 0.049 0.159 0.441
O 0.170 0.075 0.358
O 0.585 0.090 0.128
O 0.549 0.572 0.029
O 0.273 0.791 0.115
O 0.421 0.621 0.608
O 0.598 0.107 0.895
O 0.796 0.620 0.382
O 0.995 0.391 0.110
Ta has 6 O at 1.89–2.12 Å; V has 6 O at 1.73–2.10 Å; Cu has 2 to 5 O at 1.81–2.27 Å; As has 4 O at 1.66–1.75 Å; P has 4 O at 1.50–1.64 Å.

The lowest states of the two searches for TaVCu8AsPO14, in the potential:
group  atoms  Å³/atom  meV/atom
P1        26    12.37       0.0
P1        26    12.05       0.4
P1        52    12.95       1.1
P1        52    12.03       1.3
P1        52    13.58       1.7
P1        26    12.02       1.7
P1        52    14.63       1.7
P1        52    12.41       2.0
P1        52    12.94       2.6
P1        52    13.25       2.8
P1        26    13.16       3.1
P1        26    13.32       3.2

The lowest of them:
P1; a 5.247, b 7.549, c 8.239, α 96.8, β 96.4, γ 92.3
Ta 0.727 0.008 0.826
V 0.276 0.009 0.044
Cu 0.602 0.683 0.555
Cu 0.110 0.698 0.734
Cu 0.250 0.031 0.537
Cu 0.352 0.340 0.825
Cu 0.635 0.640 0.032
Cu 0.698 0.939 0.323
Cu 0.419 0.320 0.308
Cu 0.906 0.271 0.246
As 0.089 0.664 0.242
P 0.904 0.335 0.606
O 0.558 0.929 0.615
O 0.982 0.808 0.388
O 0.693 0.438 0.526
O 0.549 0.847 0.941
O 0.478 0.166 0.946
O 0.148 0.458 0.673
O 0.063 0.931 0.806
O 0.858 0.503 0.159
O 0.986 0.106 0.059
O 0.163 0.768 0.082
O 0.816 0.251 0.753
O 0.347 0.568 0.325
O 0.428 0.070 0.246
O 0.981 0.190 0.474
Ta has 6 O at 1.88–2.26 Å; V has 6 O at 1.72–2.15 Å; Cu has 2 or 3 O at 1.83–2.26 Å; As has 4 O at 1.67–1.71 Å; P has 4 O at 1.51–1.56 Å.

The lowest states of the two searches for TaVCu9AsP2O17, in the potential:
group  atoms  Å³/atom  meV/atom
P1        62    13.21       0.0
P1        62    12.97       0.1
P1        62    13.28       0.9
P1        62    13.04       1.3
P1        62    13.27       3.4
P1        62    13.09       3.5
P1        62    14.43      20.7
P1        62    14.02      22.1
P1        62    13.94      22.5
P1        62    13.94      22.6
P1        62    14.44      23.8
P1        62    13.40      24.0

The lowest of them:
P1; a 8.749, b 8.937, c 11.792, α 90.5, β 96.4, γ 116.4
Ta 0.255 0.682 0.507
Ta 0.434 0.155 0.455
V 0.030 0.878 0.509
V 0.006 0.043 0.307
Cu 0.242 0.403 0.736
Cu 0.343 0.930 0.703
Cu 0.562 0.785 0.676
Cu 0.696 0.422 0.297
Cu 0.591 0.984 0.339
Cu 0.463 0.136 0.184
Cu 0.777 0.683 0.820
Cu 0.768 0.101 0.600
Cu 0.398 0.204 0.939
Cu 0.188 0.445 0.288
Cu 0.141 0.835 0.980
Cu 0.517 0.559 0.453
Cu 0.895 0.517 0.628
Cu 0.836 0.209 0.860
Cu 0.175 0.306 0.519
Cu 0.097 0.482 0.950
Cu 0.133 0.791 0.249
Cu 0.844 0.750 0.078
As 0.091 0.159 0.087
As 0.045 0.037 0.775
P 0.762 0.399 0.064
P 0.422 0.760 0.892
P 0.583 0.330 0.727
P 0.385 0.718 0.132
O 0.518 0.201 0.816
O 0.303 0.531 0.120
O 0.244 0.782 0.121
O 0.516 0.795 0.236
O 0.575 0.493 0.753
O 0.765 0.352 0.715
O 0.121 0.988 0.664
O 0.208 0.215 0.839
O 0.021 0.680 0.540
O 0.975 0.958 0.150
O 0.833 0.056 0.332
O 0.161 0.234 0.236
O 0.004 0.836 0.350
O 0.843 0.860 0.523
O 0.172 0.114 0.451
O 0.876 0.080 0.741
O 0.260 0.121 0.059
O 0.985 0.881 0.865
O 0.588 0.239 0.058
O 0.845 0.450 0.189
O 0.878 0.355 0.995
O 0.493 0.737 0.518
O 0.186 0.492 0.596
O 0.310 0.920 0.534
O 0.584 0.808 0.836
O 0.296 0.576 0.875
O 0.334 0.871 0.861
O 0.372 0.015 0.314
O 0.532 0.372 0.398
O 0.636 0.126 0.475
O 0.490 0.797 0.026
O 0.467 0.251 0.612
O 0.727 0.538 0.008
O 0.185 0.636 0.352
Ta has 5 or 6 O at 1.85–2.17 Å; V has 5 O at 1.60–2.08 Å, not counting any longer bonds; Cu has 2 to 4 O at 1.81–2.33 Å; As has 3 or 4 O at 1.68–1.84 Å; P has 4 O at 1.49–1.61 Å; V–V contacts of 2.85 Å.

The lowest states of the two searches for TaV2Cu9AsPO17, in the potential:
group  atoms  Å³/atom  meV/atom
P1        62    14.01       0.0
P1        62    13.21       0.0
P1        62    14.05       1.3
P1        62    14.23       2.2
P1        62    14.08       2.3
P1        62    13.79       2.4
P1        62    13.91       2.4
P1        62    13.22       4.1
P1        62    13.21       4.5
P1        62    13.15       5.1
P1        62    13.11       5.7
P1        62    13.01       5.9

The lowest of them:
P1; a 7.450, b 7.891, c 16.059, α 85.2, β 88.3, γ 67.4
Ta 0.702 0.377 0.576
Ta 0.729 0.268 0.095
V 0.303 0.170 0.776
V 0.756 0.331 0.267
V 0.664 0.889 0.223
V 0.592 0.355 0.800
Cu 0.737 0.037 0.435
Cu 0.058 0.621 0.200
Cu 0.322 0.036 0.394
Cu 0.679 0.855 0.886
Cu 0.436 0.694 0.921
Cu 0.997 0.614 0.799
Cu 0.041 0.875 0.003
Cu 0.004 0.959 0.816
Cu 0.351 0.074 0.993
Cu 0.526 0.641 0.366
Cu 0.243 0.776 0.519
Cu 0.363 0.404 0.458
Cu 0.086 0.802 0.337
Cu 0.015 0.424 0.360
Cu 0.385 0.359 0.284
Cu 0.751 0.787 0.693
Cu 0.294 0.716 0.735
Cu 0.959 0.339 0.926
As 0.175 0.074 0.612
As 0.736 0.712 0.059
P 0.816 0.676 0.517
P 0.254 0.446 0.035
O 0.487 0.974 0.291
O 0.669 0.055 0.150
O 0.763 0.519 0.315
O 0.429 0.567 0.826
O 0.504 0.172 0.831
O 0.802 0.305 0.847
O 0.181 0.857 0.638
O 0.739 0.496 0.040
O 0.148 0.384 0.774
O 0.914 0.252 0.181
O 0.286 0.806 0.402
O 0.792 0.154 0.337
O 0.278 0.291 0.380
O 0.825 0.857 0.792
O 0.358 0.093 0.669
O 0.210 0.032 0.830
O 0.723 0.658 0.605
O 0.175 0.458 0.122
O 0.219 0.052 0.511
O 0.539 0.837 0.985
O 0.203 0.634 0.986
O 0.477 0.344 0.034
O 0.180 0.323 0.986
O 0.842 0.479 0.489
O 0.008 0.694 0.520
O 0.668 0.822 0.459
O 0.609 0.741 0.155
O 0.551 0.389 0.201
O 0.897 0.796 0.267
O 0.740 0.164 0.536
O 0.978 0.248 0.639
O 0.612 0.360 0.694
O 0.448 0.519 0.536
O 0.891 0.113 0.022
Ta has 5 or 6 O at 1.77–2.18 Å, not counting any longer bonds; V has 4 O at 1.64–1.85 Å; Cu has 2 to 5 O at 1.80–2.18 Å; As has 3 or 4 O at 1.66–1.82 Å; P has 4 O at 1.49–1.59 Å; V–Cu contacts of 2.69 Å; Cu–Cu contacts of 2.45 Å.
